# A pull to the peak of the stress for F1-1: NaTi3Al3Br4Cl18

Its self-consistent runs, the preliminary ones and those for corrections included. Energies and band edges depend on the cutoff and k-points, and different programs and functionals share no zero. A gap that is reported also takes in k-points off these meshes
| Program | Functional | Cutoff (eV) | Cell | Å³/atom | k-points | Energy (eV) | Band edges on its mesh (eV) | Pressure (GPa) | Largest force (eV/Å) |
| --- | --- | --- | --- | --- | --- | --- | --- | --- | --- |
| Our DFT code | r2scan+rvv10 | 500 | Na2Al6Ti6Br8Cl36 | 30.013 | 6 | −82653.13606 | 0.3072 3.1008 | 0.000 | 0.0010 |
| Our DFT code | r2scan+rvv10 | 500 | Na2Al6Ti6Br8Cl36 | 30.013 | 14 | −82653.13609 | 0.3076 3.1005 | 0.000 | 0.0010 |
| Our DFT code | r2scan+rvv10 | 500 | Na2Al6Ti6Br8Cl36 | 30.144 | 7 | −82653.12908 | 0.2842 3.0692 | −0.034 | 0.0003 |
| Our DFT code | r2scan+rvv10 | 500 | Na2Al6Ti6Br8Cl36 | 30.446 | 7 | −82653.12275 | 0.1821 2.9911 | −0.113 | 0.0005 |
| Our DFT code | r2scan+rvv10 | 500 | Na2Al6Ti6Br8Cl36 | 30.446 | 7 | −82653.12263 | 0.2010 2.9842 | −0.111 | 0.0006 |
| Our DFT code | r2scan+rvv10 | 500 | Na2Al6Ti6Br8Cl36 | 30.142 | 7 | −82653.12384 | 0.2761 3.0749 | −0.026 | 0.0006 |
| Our DFT code | r2scan+rvv10 | 500 | Na2Al6Ti6Br8Cl36 | 30.142 | 7 | −82653.12557 | 0.2886 3.0697 | −0.027 | 0.0008 |
| Our DFT code | r2scan+rvv10 | 500 | Na2Al6Ti6Br8Cl36 | 30.142 | 7 | −82653.12596 | 0.2812 3.0652 | −0.028 | 0.0005 |
| Our DFT code | r2scan+rvv10 | 500 | Na2Al6Ti6Br8Cl36 | 30.176 | 7 | −82653.12942 | 0.2725 3.0600 | −0.041 | 0.0004 |
| Our DFT code | r2scan+rvv10 | 500 | Na2Al6Ti6Br8Cl36 | 30.649 | 7 | −82653.03935 | 0.1751 2.9449 | −0.130 | 0.0004 |
| Our DFT code | r2scan+rvv10 | 500 | Na2Al6Ti6Br8Cl36 | 30.688 | 7 | −82653.03962 | 0.1649 2.9334 | −0.140 | 0.0010 |
| Our DFT code | r2scan+rvv10 | 500 | Na2Al6Ti6Br8Cl36 | 31.337 | 7 | −82652.80864 | 0.0323 2.7843 | −0.201 | 0.0010 |
| Our DFT code | r2scan+rvv10 | 500 | Na2Al6Ti6Br8Cl36 | 31.396 | 7 | −82652.81070 | 0.0120 2.7668 | −0.213 | 0.0006 |
| Our DFT code | r2scan+rvv10 | 500 | Na2Al6Ti6Br8Cl36 | 31.395 | 7 | −82652.81116 | 0.0110 2.7653 | −0.211 | 0.0003 |
| Our DFT code | r2scan+rvv10 | 500 | Na2Al6Ti6Br8Cl36 | 32.063 | 7 | −82652.53657 | −0.1380 2.6191 | −0.238 | 0.0007 |
| Our DFT code | r2scan+rvv10 | 500 | Na2Al6Ti6Br8Cl36 | 32.019 | 7 | −82652.53986 | −0.1305 2.6260 | −0.224 | 0.0005 |
| Our DFT code | r2scan+rvv10 | 500 | Na2Al6Ti6Br8Cl36 | 32.000 | 7 | −82652.54078 | −0.1280 2.6286 | −0.218 | 0.0004 |
| Our DFT code | r2scan+rvv10 | 500 | Na2Al6Ti6Br8Cl36 | 32.549 | 7 | −82652.29738 | −0.2446 2.5152 | −0.249 | 0.0001 |
| Our DFT code | r2scan+rvv10 | 500 | Na2Al6Ti6Br8Cl36 | 32.213 | 7 | −82652.34756 | −0.1976 2.6028 | −0.204 | 0.0019 |
| Our DFT code | r2scan+rvv10 | 500 | Na2Al6Ti6Br8Cl36 | 31.546 | 7 | −82652.34447 | −0.0817 2.7541 | −0.077 | 0.0008 |
| Our DFT code | r2scan+rvv10 | 500 | Na2Al6Ti6Br8Cl36 | 31.861 | 7 | −82652.36676 | −0.1356 2.6904 | −0.157 | 0.0007 |
| Our DFT code | r2scan+rvv10 | 500 | Na2Al6Ti6Br8Cl36 | 31.741 | 7 | −82652.36962 | −0.1081 2.7246 | −0.139 | 0.0004 |
| Our DFT code | r2scan+rvv10 | 500 | Na2Al6Ti6Br8Cl36 | 31.528 | 7 | −82652.37256 | −0.0609 2.7964 | −0.110 | 0.0006 |
| Our DFT code | r2scan+rvv10 | 500 | Na2Al6Ti6Br8Cl36 | 31.435 | 7 | −82652.40489 | −0.0390 2.7326 | −0.103 | 0.0003 |
| Our DFT code | r2scan+rvv10 | 500 | Na2Al6Ti6Br8Cl36 | 30.951 | 7 | −82652.42667 | 0.0611 2.8387 | −0.042 | 0.0006 |
| Our DFT code | r2scan+rvv10 | 500 | Na2Al6Ti6Br8Cl36 | 30.637 | 7 | −82652.44833 | 0.1202 2.9214 | 0.038 | 0.0015 |
| Our DFT code | r2scan+rvv10 | 500 | Na2Al6Ti6Br8Cl36 | 30.886 | 7 | −82652.47500 | 0.0514 2.8443 | −0.005 | 0.0007 |
| Our DFT code | r2scan+rvv10 | 500 | Na2Al6Ti6Br8Cl36 | 31.124 | 7 | −82652.51336 | −0.0539 2.7573 | −0.050 | 0.0003 |
| Our DFT code | r2scan+rvv10 | 500 | Na2Al6Ti6Br8Cl36 | 31.310 | 7 | −82652.62790 | −0.1843 2.7104 | −0.117 | 0.0008 |
| Our DFT code | r2scan+rvv10 | 500 | Na2Al6Ti6Br8Cl36 | 31.414 | 7 | −82652.65344 | −0.2716 2.6606 | −0.177 | 0.0006 |
| Our DFT code | r2scan+rvv10 | 500 | Na2Al6Ti6Br8Cl36 | 31.705 | 7 | −82652.67632 | −0.0594 2.6948 | −0.217 | 0.0004 |
| Our DFT code | r2scan+rvv10 | 500 | Na2Al6Ti6Br8Cl36 | 32.281 | 7 | −82652.41199 | −0.1943 2.5658 | −0.224 | 0.0006 |
| Our DFT code | r2scan+rvv10 | 500 | Na2Al6Ti6Br8Cl36 | 32.216 | 7 | −82652.41388 | −0.1795 2.5782 | −0.210 | 0.0010 |
| Our DFT code | r2scan+rvv10 | 500 | Na2Al6Ti6Br8Cl36 | 32.164 | 7 | −82652.41505 | −0.1675 2.5880 | −0.200 | 0.0005 |
| Our DFT code | r2scan+rvv10 | 500 | Na2Al6Ti6Br8Cl36 | 32.015 | 7 | −82652.42394 | −0.1423 2.6235 | −0.176 | 0.0008 |
| Our DFT code | r2scan+rvv10 | 500 | Na2Al6Ti6Br8Cl36 | 31.552 | 7 | −82652.41614 | −0.0675 2.7400 | −0.080 | 0.0006 |
| Our DFT code | r2scan+rvv10 | 500 | Na2Al6Ti6Br8Cl36 | 31.904 | 7 | −82652.42894 | −0.1317 2.6547 | −0.159 | 0.0008 |
| Our DFT code | r2scan+rvv10 | 500 | Na2Al6Ti6Br8Cl36 | 31.845 | 7 | −82652.43013 | −0.1225 2.6704 | −0.149 | 0.0003 |
| Our DFT code | r2scan+rvv10 | 500 | Na2Al6Ti6Br8Cl36 | 31.786 | 7 | −82652.43079 | −0.1125 2.6865 | −0.138 | 0.0003 |
| Our DFT code | r2scan+rvv10 | 500 | Na2Al6Ti6Br8Cl36 | 31.772 | 7 | −82652.43093 | −0.1099 2.6907 | −0.135 | 0.0007 |
| Our DFT code | r2scan+rvv10 | 500 | Na2Al6Ti6Br8Cl36 | 31.721 | 7 | −82652.43138 | −0.1003 2.7072 | −0.124 | 0.0003 |
| Our DFT code | r2scan+rvv10 | 500 | Na2Al6Ti6Br8Cl36 | 31.552 | 7 | −82652.74437 | −0.0245 2.7293 | −0.215 | 0.0002 |
